# HSE06 under pressure for F3-1: K2AgPb3AuO6

Its self-consistent runs, the preliminary ones and those for corrections included. Energies and band edges depend on the cutoff and k-points, and different programs and functionals share no zero. A gap that is reported also takes in k-points off these meshes
| Program | Functional | Cutoff (eV) | Cell | Å³/atom | k-points | Energy (eV) | Band edges on its mesh (eV) | Pressure (GPa) | Largest force (eV/Å) |
| --- | --- | --- | --- | --- | --- | --- | --- | --- | --- |
| Our DFT code | r2scan+rvv10 | 500 | K2Ag1Pb3Au1O6 | 18.179 | 106 | −63006.81225 | 8.1295 9.9473 | −0.172 | 0.0015 |
| Our DFT code | r2scan+rvv10 | 500 | K2Ag1Pb3Au1O6 | 18.362 | 106 | −63006.80171 | 7.9941 9.8031 | −0.724 | 0.0004 |
| Our DFT code | r2scan+rvv10 | 500 | K2Ag1Pb3Au1O6 | 18.362 | 106 | −63006.80358 | 7.9781 9.8131 | −0.650 | 0.0007 |
| Our DFT code | r2scan+rvv10 | 500 | K2Ag1Pb3Au1O6 | 18.362 | 106 | −63006.80236 | 7.9957 9.8209 | −0.688 | 0.0008 |
| Our DFT code | r2scan+rvv10 | 500 | K2Ag1Pb3Au1O6 | 18.179 | 106 | −63006.80925 | 8.1295 9.9481 | −0.171 | 0.0011 |
| Our DFT code | r2scan+rvv10 | 500 | K2Ag1Pb3Au1O6 | 18.179 | 106 | −63006.80944 | 8.1273 9.9499 | −0.186 | 0.0006 |
| Our DFT code | r2scan+rvv10 | 500 | K2Ag1Pb3Au1O6 | 18.179 | 106 | −63006.80820 | 8.1258 9.9467 | −0.264 | 0.0018 |
| Our DFT code | r2scan+rvv10 | 500 | K2Ag1Pb3Au1O6 | 17.819 | 106 | −63006.80189 | 8.4168 10.2188 | 0.902 | 0.0020 |
| Our DFT code | r2scan+rvv10 | 500 | K2Ag1Pb3Au1O6 | 18.546 | 106 | −63006.79257 | 7.8489 9.6807 | −1.134 | 0.0017 |
| Our DFT code | r2scan+rvv10 | 500 | K2Ag1Pb3Au1O6 | 17.819 | 106 | −63006.80190 | 8.4170 10.2186 | 0.901 | 0.0020 |
| Our DFT code | r2scan+rvv10 | 500 | K2Ag1Pb3Au1O6 | 18.546 | 106 | −63006.79257 | 7.8488 9.6809 | −1.133 | 0.0017 |
| Our DFT code | hse06 | 500 | K2Ag1Pb3Au1O6 | 18.179 | 26 | −62952.92805 | 7.6831 10.3555 |  |  |
| Our DFT code | r2scan+rvv10 | 500 | K2Ag1Pb3Au1O6 | 17.819 | 26 | −63006.80159 | 8.4348 10.3472 |  |  |
| Our DFT code | r2scan+rvv10 | 500 | K2Ag1Pb3Au1O6 | 18.179 | 26 | −63006.81201 | 8.1326 10.0669 |  |  |
| Our DFT code | r2scan+rvv10 | 500 | K2Ag1Pb3Au1O6 | 18.546 | 26 | −63006.79239 | 7.8520 9.7920 |  |  |
| Our DFT code | hse06 | 500 | K2Ag1Pb3Au1O6 | 17.819 | 26 | −62952.86527 | 7.9813 10.6026 |  |  |
| Our DFT code | hse06 | 500 | K2Ag1Pb3Au1O6 | 18.179 | 26 | −62952.93316 | 7.6887 10.3678 |  |  |
| Our DFT code | hse06 | 500 | K2Ag1Pb3Au1O6 | 18.546 | 26 | −62952.97147 | 7.4028 10.1155 |  |  |
